# Excerpts of the magnetic runs: Ba5VSe4N2 (part 2 of 3)

These runs are our DFT code's, and start from VASP's structure. Unless another functional is named they are based on r²SCAN, with a Hubbard U where the polymorph has one.

The nominal charges in Ba5VSe4N2 are Ba +2, V +4, Se -2 and N -3.

The primitive cell to which the supercells and wavevectors below refer, and its spins, polymorph S5
a =  -0.0005   9.2852   0.0001  (Å; length 9.285)
b =  -2.5304   0.0002   8.9549  (Å; length 9.306)
c =  17.4717  -4.6435  -0.2559  (Å; length 18.080)
element  fractional position   moment (μB)
V        0.6985 0.6278 0.8083  +1.03
V        0.7109 0.0363 0.8152  +0.90
V        0.1102 0.1279 0.8083  +1.03
V        0.1048 0.5363 0.8153  +0.90

Collinear spin orders in r²SCAN+U, polymorph S5: the lowest 14 of 30, each against parallel spins in its own supercell (rows of the matrix on the primitive cell)
supercell    spins     above parallel (meV a primitive cell)  gap (eV)
101/010/002  uudddduu  1.197                                  1.47
101/011/002  uduududd  51.954                                 1.47
100/011/002  uduududd  52.477                                 1.45
101/010/002  uududduu  78.368                                 1.46
101/011/002  uudduduu  79.179                                 1.46
101/010/002  uuuudddd  104.229                                1.62
100/010/001  uudd      105.921                                1.60
101/011/002  uudddduu  105.951                                1.48
100/011/002  uuuudddd  106.132                                1.44
101/010/002  uuuuuddd  130.103                                1.50
101/010/002  uuuddddu  152.263                                1.47
100/010/001  uudu      153.229                                1.42
101/010/002  uudduddu  153.619                                1.47
100/010/001  uuud      155.454                                1.45

The order that is called the lowest from here on, polymorph S5
uuuu in 100/010/001


Our DFT code, HSE06, polymorph S5, the lowest order, run in supercell 101/010/002
Crystal: 96 atoms, lattice volume = 2893.394 Å³
Magnetization: 8.0000 μB (552.0000 up, 544.0000 down)
Absolute magnetization: 12.6817 μB (∫|ρ↑−ρ↓|, with the PAW one-centre terms)
E sigma→0 (E₀):  -442830.268076 eV

Our DFT code, HSE06, polymorph S5, a rival (uudddduu in 101/010/002), run in supercell 101/010/002
Crystal: 96 atoms, lattice volume = 2893.394 Å³
Magnetization: 0.0000 μB (548.0000 up, 548.0000 down)
Absolute magnetization: 12.6451 μB (∫|ρ↑−ρ↓|, with the PAW one-centre terms)
E sigma→0 (E₀):  -442830.270557 eV

That rival above the lowest order, polymorph S5. It is the closest among the orders that fit one supercell with the lowest, kept their moments before the hybrid and differ from it in the fitted pairs' alignments. The hybrid's difference is rounded to a hundredth of a meV
functional  meV a primitive cell
r²SCAN+U    1.197
HSE06       -1.240

Classical Monte Carlo on the fitted couplings, without anisotropy, polymorph S5. Those that aren't determined keep the damped fit's own values. The order parameter m is the root of the spins' share in their strongest wavevector, and the other columns are the largest cell's. χ is from the net moment's mean square with nothing subtracted, so in a cell with a net moment it grows with the cell
T (K)  m, 576 spins  m, 1024 spins  m, 3456 spins  C (k_B a spin)  χ (μB/T a spin)  net moment / saturation  wavevector
9.1    0.616         0.718          0.821          1.05            1.03             0.112                    0 0 0.167
11.3   0.694         0.651          0.678          1.09            4.23             0.256                    0 0 0.167
14.9   0.669         0.756          0.611          1.03            2.57             0.230                    0 0 0.333
19.8   0.640         0.689          0.754          1.00            0.572            0.117                    0 0 0.167
24.5   0.643         0.588          0.703          1.01            2.47             0.286                    0 0 0.167
32.5   0.595         0.696          0.449          0.95            3.88             0.417                    0 0 0
43.2   0.562         0.541          0.391          1.14            0.765            0.196                    0 0 0.5
53.4   0.507         0.447          0.340          0.99            0.796            0.239                    0 0 0.167
70.8   0.356         0.310          0.207          1.20            0.163            0.121                    0 0 0.333

Peaks in that Monte Carlo, polymorph S5
spins  peak of m's variance (K)  maximum of smoothed C (K)  its height (k_B a spin)
576    38.26                     61.5                       1.27
1024   14.9                      40.2                       1.20
3456   29.27                     49.7                       1.22
peak of m's variance for 8 sets of couplings drawn from the fit's errors, each cooled through half as many temperatures, 576 spins (K): 7.29, 40.05, 41.3, 18.63, 19.45, 86.03, 52.49, 78.01
their standard deviation (K): 28.29
m at the lowest temperature (2 K), from the smallest cell to the largest: 0.754, 0.837, 0.850
the largest cell's strongest wavevector at the 27 temperatures below the peak: 0 0 0.167 at 21; 0 0 0.333 at 5; 0 0 0 at 1
its highest m there: 0.867

The lowest order after its own relaxation in r²SCAN+U+D4, polymorph S5
state         atoms  volume (Å³ an atom)  space group  E (eV)         gap (eV)  moments (μB)
lowest order  48     30.14                Cc           -221762.88444  1.407     N -0.20,-0.18,-0.24,-0.18,-0.18,-0.20,-0.25,-0.18 V +1.02,+0.90,+1.03,+0.90



Our DFT code, the lowest of the runs with spin–orbit coupling, polymorph S5. Fully relativistic potentials give this energy a zero of its own.
  R²SCAN+U gives a shell that isn't half full too little orbital moment, in an f shell by several times, so its orbital and total
  moments here are unreliable
Magnetization: |M| = 3.9990 μB,  M = (+3.1243, -0.0112, -2.4961) μB
E sigma→0 (E₀):  -221434.350266 eV
--- Hubbard shell moments (per corrected site; Tr N in electrons; μ in μ_B) ---
  shell 0 (V): Tr N=3.4979  μ_S=(+1.2438, -0.0046, -0.9959)  μ_L=(-0.0129, -0.0042, +0.0128)  μ=(+1.2309, -0.0088, -0.9832)
  shell 1 (V): Tr N=3.4803  μ_S=(+1.0816, -0.0042, -0.8636)  μ_L=(-0.0228, -0.0052, +0.0152)  μ=(+1.0588, -0.0093, -0.8484)
  shell 2 (V): Tr N=3.4980  μ_S=(+1.2450, -0.0043, -0.9968)  μ_L=(-0.0129, +0.0044, +0.0128)  μ=(+1.2320, +0.0000, -0.9841)
  shell 3 (V): Tr N=3.4805  μ_S=(+1.0810, -0.0036, -0.8631)  μ_L=(-0.0228, +0.0054, +0.0152)  μ=(+1.0583, +0.0018, -0.8480)



Our DFT code, high-frequency dielectric response in HSE06, polymorph S5
The run left the spins that it started with, so it sets no share of exact exchange, and the final method is HSE06+D4.

On the structure relaxed in HSE06+D4, polymorph S5 (48 atoms, Cc, 29.198 Å³ an atom). The gaps are between the points of a coarse k-mesh, and so are upper limits
method and order        E (eV)         gap (eV)  net moment (μB)  moments (μB)
HSE06+D4, lowest order  -221426.31526  1.021     4.0              N -0.09,-0.08,-0.12,-0.07,-0.08,-0.09,-0.12,-0.07 V +0.74,+0.61,+0.74,+0.61

The lowest order's own cell after that relaxation, and its moments over 0.3 μB, polymorph S5
a =  -0.0007   9.1850   0.0000  (Å; length 9.185)
b =  -2.5177   0.0002   8.8675  (Å; length 9.218)
c =  17.2875  -4.5939  -0.2808  (Å; length 17.890)
element  fractional position   moment (μB)
V        0.7006 0.6300 0.8085  +0.74
V        0.7142 0.0349 0.8163  +0.61
V        0.1086 0.1300 0.8086  +0.74
V        0.1027 0.5349 0.8163  +0.61

Starting structure, polymorph S6, from a relaxation in r²SCAN+rVV10 that didn't meet its tolerances
atoms  volume (Å³ an atom)
48     29.947

Our DFT code, linear response in r²SCAN+U, polymorph S6, in a first state, with U in = V 4.0 eV, cell repeated 2×1×1
Crystal: 96 atoms, lattice volume = 2874.943 Å³
V (atom 8 and its equivalents): n₀ = 3.6025, χ₀ = -0.5775 eV⁻¹, χ = -0.1474 eV⁻¹, U = 5.030 eV
V (atom 9 and its equivalents): n₀ = 3.5979, χ₀ = -0.5807 eV⁻¹, χ = -0.1475 eV⁻¹, U = 5.038 eV
V (atom 10 and its equivalents): n₀ = 3.6112, χ₀ = -0.5766 eV⁻¹, χ = -0.1469 eV⁻¹, U = 5.053 eV
V (atom 11 and its equivalents): n₀ = 3.6136, χ₀ = -0.5895 eV⁻¹, χ = -0.1476 eV⁻¹, U = 5.058 eV

Our DFT code, linear response in r²SCAN+U, polymorph S6, in the lowest state of the search below, with U in = V 5.04 eV, cell repeated 2×1×1
Crystal: 96 atoms, lattice volume = 2874.943 Å³
V (atom 8 and its equivalents): n₀ = 3.5769, χ₀ = -0.5247 eV⁻¹, χ = -0.1449 eV⁻¹, U = 4.981 eV
V (atom 9 and its equivalents): n₀ = 3.5723, χ₀ = -0.5275 eV⁻¹, χ = -0.1450 eV⁻¹, U = 4.988 eV
V (atom 10 and its equivalents): n₀ = 3.5862, χ₀ = -0.5205 eV⁻¹, χ = -0.1442 eV⁻¹, U = 4.996 eV
V (atom 11 and its equivalents): n₀ = 3.5896, χ₀ = -0.5328 eV⁻¹, χ = -0.1449 eV⁻¹, U = 5.011 eV

U by element, polymorph S6. The U used comes from the state before the last search, as the mean over that element's sites, and the last column is how far it moves when recalculated in that search's lowest state
element  U used (eV)  from             change (eV)
V        5.04         linear response  -0.05

Occupation-matrix control in r²SCAN+U, polymorph S6, V with 1 electrons on three of the cell's four V ions, over which the whole cell's energy is shared, while the others start as they last ended: 5 of 5 starts converged, and the lowest 5 end within 1 meV an ion of each other
above lowest (eV an ion)  gap (eV)  moments (μB)
0.0000                    1.24      N |m| 0.19 to 0.37 V |m| 1.02 to 1.07

Occupation-matrix control in r²SCAN+U, polymorph S6, V with 2 electrons on one of the cell's four V ions, over which the whole cell's energy is shared, while the others start as they last ended: 12 of 12 starts converged, and the lowest 12 end within 1 meV an ion of each other
above lowest (eV an ion)  gap (eV)  moments (μB)
0.0000                    1.24      N |m| 0.19 to 0.37 V |m| 1.02 to 1.07

Our DFT code, U-ramping in r²SCAN+U, polymorph S6 (some columns)
ramp step   1: up U = 0.0000 eV  F+E_penalty+E_count = -221776.29043074 eV  (n_scf = 24, accepted)
ramp step   2: up U = 0.2500 eV  F+E_penalty+E_count = -221775.25196681 eV  (n_scf = 13, accepted)
ramp step   3: up U = 0.5000 eV  F+E_penalty+E_count = -221774.22021571 eV  (n_scf = 13, accepted)
ramp step   4: up U = 1.0000 eV  F+E_penalty+E_count = -221772.17783984 eV  (n_scf = 16, accepted)
ramp step   5: up U = 1.5000 eV  F+E_penalty+E_count = -221770.16525714 eV  (n_scf = 17, accepted)
ramp step   6: up U = 2.2500 eV  F+E_penalty+E_count = -221767.20631578 eV  (n_scf = 20, accepted)
ramp step   7: up U = 3.0000 eV  F+E_penalty+E_count = -221764.32427891 eV  (n_scf = 21, accepted)
ramp step   8: up U = 3.7500 eV  F+E_penalty+E_count = -221761.52413563 eV  (n_scf = 21, accepted)
ramp step   9: up U = 4.5000 eV  F+E_penalty+E_count = -221758.81143779 eV  (n_scf = 22, accepted)
ramp step  10: up U = 5.0400 eV  F+E_penalty+E_count = -221756.91608132 eV  (n_scf = 22, accepted)

The routes to the ground state at that U, polymorph S6. Each is named for its start, which the run is free to leave. The fillings tried have the nominal charge's count of electrons, or one within an electron of it. Where none of them beat the state that the search began with, an element's lowest filling is that state's
route                          E (eV)         gap (eV)  moments (μB)
lowest of all                  -221756.91608  1.24      N -0.35,-0.19,-0.35,-0.19,-0.37,-0.20,-0.37,-0.20 V +1.03,+1.02,+1.07,+1.04
each element's lowest filling  -221756.91604  1.239     N -0.35,-0.19,-0.35,-0.19,-0.37,-0.20,-0.37,-0.20 V +1.03,+1.02,+1.07,+1.04
Our code's search              -221756.91608  1.24      N -0.35,-0.19,-0.35,-0.19,-0.37,-0.20,-0.37,-0.20 V +1.03,+1.02,+1.07,+1.04
U-ramping                      -221756.91608  1.24      N -0.35,-0.19,-0.35,-0.19,-0.37,-0.20,-0.37,-0.20 V +1.03,+1.02,+1.07,+1.04

The state that goes on, after relaxation of the cell and atoms in r²SCAN+U+D4, polymorph S6
state      atoms  volume (Å³ an atom)  space group  E (eV)         gap (eV)  moments (μB)
filling 1  48     30.536               P1           -221761.92697  1.244     N -0.38,-0.22,-0.37,-0.22,-0.43,-0.23,-0.44,-0.23 V +1.12,+1.11,+1.20,+1.16

The primitive cell to which the supercells and wavevectors below refer, and its spins, polymorph S6
a =   6.4889   0.0019   0.0006  (Å; length 6.489)
b =   0.0015   6.7712   0.0050  (Å; length 6.771)
c =  -0.0016   0.0059  33.3586  (Å; length 33.359)
element  fractional position   moment (μB)
V        0.4218 0.0694 0.7280  +1.12
V        0.9222 0.8737 0.6821  +1.11
V        0.4725 0.8460 0.2398  +1.20
V        0.9726 0.5844 0.2695  +1.16

Collinear spin orders in r²SCAN+U, polymorph S6: the lowest 14 of 32, each against parallel spins in its own supercell (rows of the matrix on the primitive cell)
supercell    spins     above parallel (meV a primitive cell)  gap (eV)
100/011/002  uduuduuu  0.587                                  1.24
100/011/002  uuuuuudd  6.607                                  1.45
100/011/002  uduududd  7.199                                  1.46
100/011/002  uuuuuddd  178.956                                1.46
101/011/002  uuuudduu  206.020                                1.14
101/010/002  uuuudduu  218.668                                1.11
100/011/002  uduuduud  244.388                                1.45
101/011/002  uuuuuudd  283.775                                1.51
100/010/001  uduu      342.446                                1.26
100/011/002  uuuudduu  342.875                                1.25
100/011/002  uduuuddd  349.490                                1.54
100/011/002  uuuudddd  349.500                                1.55
100/010/001  uuud      482.069                                1.61
100/011/002  uuuduudu  482.132                                1.61

The order that is called the lowest from here on, polymorph S6
uuuu in 100/010/001

Heisenberg fit, E = −Σ J s·s′ over pairs of unit spins within 13.5 Å, polymorph S6: 32 orders, rms energy 522.491 meV, rms miss of an order that is left out 6.160 meV
pair  distance (Å)  pairs a cell  J (meV)         error (meV)
V–V   3.82–3.83     4             102.945         11.623
V–V   6.04–6.04     2             1.013           16.385
V–V   6.49–6.49     4             10.384          0.352
V–V   6.52–6.52     2             0.408           17.873
V–V   6.77–6.77     4             -0.340          0.332
V–V   8.86–8.86     2             not determined
V–V   9.19–9.19     2             not determined
V–V   9.38–9.38     8             0.240           0.168
V–V   9.94–9.94     4             not determined
V–V   10.98–10.99   2             not determined
V–V   11.25–11.26   2             not determined
V–V   12.25–12.25   2             not determined
V–V   12.73–12.73   2             not determined
V–V   12.75–12.76   2             not determined
V–V   12.98–12.99   6             not determined

Our DFT code, HSE06, polymorph S6, the lowest order, run in supercell 100/011/002
Crystal: 96 atoms, lattice volume = 2931.409 Å³
Magnetization: 8.0000 μB (552.0000 up, 544.0000 down)
Absolute magnetization: 14.6758 μB (∫|ρ↑−ρ↓|, with the PAW one-centre terms)
E sigma→0 (E₀):  -442828.043112 eV

Our DFT code, HSE06, polymorph S6, a rival (uduuduuu in 100/011/002), run in supercell 100/011/002
Crystal: 96 atoms, lattice volume = 2931.409 Å³
Magnetization: 4.0000 μB (550.0000 up, 546.0000 down)
Absolute magnetization: 14.6557 μB (∫|ρ↑−ρ↓|, with the PAW one-centre terms)
E sigma→0 (E₀):  -442828.042360 eV


Classical Monte Carlo on the fitted couplings, without anisotropy, polymorph S6. Those that aren't determined keep the damped fit's own values. The order parameter m is the root of the spins' share in their strongest wavevector, and the other columns are the largest cell's. χ is from the net moment's mean square with nothing subtracted, so in a cell with a net moment it grows with the cell
T (K)  m, 512 spins  m, 1152 spins  m, 4096 spins  C (k_B a spin)  χ (μB/T a spin)  net moment / saturation  wavevector
29.1   0.644         0.611          0.515          1.00            4.89             0.342                    0 0 0.25
38.6   0.597         0.672          0.546          0.93            0.755            0.152                    0 0 0.25
50     0.601         0.537          0.510          0.93            0.405            0.127                    0 0 0.5
63.4   0.588         0.543          0.458          0.86            1.92             0.313                    0 0 0
78.4   0.607         0.569          0.435          1.11            1.2              0.278                    0 0 0.25
104    0.568         0.588          0.481          1.18            0.783            0.256                    0 0 0.25
138    0.567         0.529          0.497          0.93            0.287            0.176                    0 0.25 0.5
171    0.534         0.559          0.546          1.21            0.0667           0.093                    0 0 0.25
226    0.520         0.522          0.404          1.01            0.365            0.252                    0 0 0
300    0.483         0.449          0.427          1.48            0.0611           0.107                    0 0 0.25
372    0.436         0.408          0.307          1.29            0.131            0.197                    0 0 0
493    0.334         0.260          0.165          1.32            0.014            0.071                    0 0 0.25
610    0.256         0.182          0.109          1.03            0.0035           0.039                    0 0 0.25
809    0.207         0.147          0.086          0.54            0.00136          0.028                    0 0 0.25
1e+03  0.193         0.137          0.078          0.43            0.000784         0.024                    0 0.188 0.75

Peaks in that Monte Carlo, polymorph S6
spins  peak of m's variance (K)  maximum of smoothed C (K)  its height (k_B a spin)
512    91.38                     428                        1.54
1152   87.09                     428                        1.46
4096   94.7                      460                        1.56
peak of m's variance for 8 sets of couplings drawn from the fit's errors, each cooled through half as many temperatures, 512 spins (K): 40.29, 81.24, 59.23, 157.94, 128.51, 183.0, 416.88, 30.39
their standard deviation (K): 125.83
m at the lowest temperature (2 K), from the smallest cell to the largest: 0.657, 0.686, 0.573
the largest cell's strongest wavevector at the 28 temperatures below the peak: 0 0 0.25 at 15; 0 0 0 at 9; 0 0.25 0 at 2; 0 0 0.5 at 2
its highest m there: 0.581, too low to establish an order with one wavevector
m stays large well above the peak of its variance, so that peak may lie below the temperature at which the order is lost

The lowest order after its own relaxation in r²SCAN+U+D4, polymorph S6
state         atoms  volume (Å³ an atom)  space group  E (eV)         gap (eV)  moments (μB)
lowest order  48     30.536               P1           -221761.92697  1.243     N -0.38,-0.22,-0.37,-0.22,-0.43,-0.23,-0.44,-0.23 V +1.12,+1.11,+1.20,+1.16


Our DFT code, the lowest of the runs with spin–orbit coupling, polymorph S6. Fully relativistic potentials give this energy a zero of its own.
  R²SCAN+U gives a shell that isn't half full too little orbital moment, in an f shell by several times, so its orbital and total
  moments here are unreliable
Magnetization: |M| = 3.9998 μB,  M = (+3.9995, +0.0497, -0.0021) μB
E sigma→0 (E₀):  -221432.844733 eV
--- Hubbard shell moments (per corrected site; Tr N in electrons; μ in μ_B) ---
  shell 0 (V): Tr N=3.5032  μ_S=(+1.7769, +0.0220, -0.0002)  μ_L=(-0.0253, -0.0015, +0.0010)  μ=(+1.7517, +0.0205, +0.0009)
  shell 1 (V): Tr N=3.4998  μ_S=(+1.7573, +0.0219, -0.0017)  μ_L=(-0.0249, +0.0007, -0.0014)  μ=(+1.7324, +0.0226, -0.0031)
  shell 2 (V): Tr N=3.5176  μ_S=(+1.8766, +0.0229, -0.0008)  μ_L=(-0.0269, -0.0008, -0.0006)  μ=(+1.8497, +0.0222, -0.0014)
  shell 3 (V): Tr N=3.5233  μ_S=(+1.8284, +0.0231, -0.0009)  μ_L=(-0.0260, +0.0003, +0.0007)  μ=(+1.8024, +0.0234, -0.0002)



Our DFT code, high-frequency dielectric response in HSE06, polymorph S6
The run left the spins that it started with, so it sets no share of exact exchange, and the final method is HSE06+D4.


The lowest order's own cell after that relaxation, and its moments over 0.3 μB, polymorph S6
a =   6.4214   0.0008   0.0010  (Å; length 6.421)
b =   0.0003   6.6893  -0.0075  (Å; length 6.689)
c =   0.0007  -0.0554  32.8864  (Å; length 32.886)
element  fractional position   moment (μB)
V        0.4303 0.0641 0.7284  +0.70
V        0.9307 0.8760 0.6818  +0.70
V        0.4749 0.8501 0.2413  +0.71
V        0.9747 0.5814 0.2681  +0.70

Starting structure, polymorph S7, as r²SCAN+rVV10 relaxed it
atoms  volume (Å³ an atom)
48     29.668

Our DFT code, linear response in r²SCAN+U, polymorph S7, in a first state, with U in = V 4.0 eV, cell repeated 2×1×1
Crystal: 96 atoms, lattice volume = 2848.125 Å³
V (atom 8 and its equivalents): n₀ = 3.5256, χ₀ = -0.5335 eV⁻¹, χ = -0.1504 eV⁻¹, U = 4.773 eV
V (atom 9 and its equivalents): n₀ = 3.5236, χ₀ = -0.5332 eV⁻¹, χ = -0.1503 eV⁻¹, U = 4.776 eV
V (atom 10 and its equivalents): n₀ = 3.6164, χ₀ = -0.5832 eV⁻¹, χ = -0.1472 eV⁻¹, U = 5.057 eV
V (atom 11 and its equivalents): n₀ = 3.6190, χ₀ = -0.5823 eV⁻¹, χ = -0.1471 eV⁻¹, U = 5.062 eV

Our DFT code, linear response in r²SCAN+U, polymorph S7, in the lowest state of the search below, with U in = V 4.92 eV, cell repeated 2×1×1
Crystal: 96 atoms, lattice volume = 2848.125 Å³
V (atom 8 and its equivalents): n₀ = 3.4929, χ₀ = -0.5138 eV⁻¹, χ = -0.1493 eV⁻¹, U = 4.750 eV
V (atom 9 and its equivalents): n₀ = 3.4908, χ₀ = -0.5135 eV⁻¹, χ = -0.1492 eV⁻¹, U = 4.754 eV
V (atom 10 and its equivalents): n₀ = 3.5949, χ₀ = -0.5330 eV⁻¹, χ = -0.1449 eV⁻¹, U = 5.009 eV
V (atom 11 and its equivalents): n₀ = 3.5975, χ₀ = -0.5326 eV⁻¹, χ = -0.1449 eV⁻¹, U = 5.009 eV

U by element, polymorph S7. The U used comes from the state before the last search, as the mean over that element's sites, and the last column is how far it moves when recalculated in that search's lowest state
element  U used (eV)  from             change (eV)
V        4.92         linear response  -0.04

Occupation-matrix control in r²SCAN+U, polymorph S7, V with 1 electrons on two of the cell's four V ions, over which the whole cell's energy is shared, while the others start as they last ended: 5 of 5 starts converged, and the lowest 5 end within 1 meV an ion of each other
above lowest (eV an ion)  gap (eV)  moments (μB)
0.0000                    1.17      N |m| 0.16 to 0.36 V |m| 0.86 to 1.04

Occupation-matrix control in r²SCAN+U, polymorph S7, V with 2 electrons on two of the cell's four V ions, over which the whole cell's energy is shared, while the others start as they last ended: 12 of 12 starts converged, and the lowest 12 end within 1 meV an ion of each other
above lowest (eV an ion)  gap (eV)  moments (μB)
0.0000                    1.17      N |m| 0.16 to 0.36 V |m| 0.86 to 1.05

Our DFT code, U-ramping in r²SCAN+U, polymorph S7 (some columns)
ramp step   1: up U = 0.0000 eV  F+E_penalty+E_count = -221775.88233634 eV  (n_scf = 25, accepted)
ramp step   2: up U = 0.2500 eV  F+E_penalty+E_count = -221774.86086544 eV  (n_scf = 13, accepted)
ramp step   3: up U = 0.5000 eV  F+E_penalty+E_count = -221773.84747120 eV  (n_scf = 14, accepted)
ramp step   4: up U = 1.0000 eV  F+E_penalty+E_count = -221771.84456466 eV  (n_scf = 16, accepted)
ramp step   5: up U = 1.5000 eV  F+E_penalty+E_count = -221769.87291690 eV  (n_scf = 17, accepted)
ramp step   6: up U = 2.2500 eV  F+E_penalty+E_count = -221766.97299001 eV  (n_scf = 19, accepted)
ramp step   7: up U = 3.0000 eV  F+E_penalty+E_count = -221764.14157468 eV  (n_scf = 20, accepted)
ramp step   8: up U = 3.7500 eV  F+E_penalty+E_count = -221761.37909524 eV  (n_scf = 21, accepted)
ramp step   9: up U = 4.5000 eV  F+E_penalty+E_count = -221758.68739634 eV  (n_scf = 22, accepted)
ramp step  10: up U = 4.9200 eV  F+E_penalty+E_count = -221757.21204885 eV  (n_scf = 21, accepted)

The routes to the ground state at that U, polymorph S7. Each is named for its start, which the run is free to leave. The fillings tried have the nominal charge's count of electrons, or one within an electron of it. Where none of them beat the state that the search began with, an element's lowest filling is that state's
route                          E (eV)         gap (eV)  moments (μB)
lowest of all                  -221757.21205  1.173     N -0.16,-0.16,-0.16,-0.16,-0.36,-0.20,-0.36,-0.20 V +0.86,+0.86,+1.04,+1.04
each element's lowest filling  -221757.21204  1.173     N -0.16,-0.16,-0.16,-0.16,-0.36,-0.20,-0.36,-0.20 V +0.86,+0.86,+1.04,+1.04
Our code's search              -221757.21205  1.173     N -0.16,-0.16,-0.16,-0.16,-0.36,-0.20,-0.36,-0.20 V +0.86,+0.86,+1.04,+1.04
U-ramping                      -221757.21205  1.173     N -0.16,-0.16,-0.16,-0.16,-0.36,-0.20,-0.36,-0.20 V +0.86,+0.86,+1.04,+1.04

The state that goes on, after relaxation of the cell and atoms in r²SCAN+U+D4, polymorph S7
state      atoms  volume (Å³ an atom)  space group  E (eV)         gap (eV)  moments (μB)
filling 1  48     30.314               P1           -221762.20945  1.139     N -0.19,-0.19,-0.18,-0.19,-0.42,-0.22,-0.42,-0.23 V +0.93,+0.94,+1.16,+1.16

The primitive cell to which the supercells and wavevectors below refer, and its spins, polymorph S7
a =   6.4790  -0.0003   0.0103  (Å; length 6.479)
b =   0.0004   6.7224   0.0084  (Å; length 6.722)
c =   0.2966   0.9851  33.4102  (Å; length 33.426)
element  fractional position   moment (μB)
V        0.4382 0.8961 0.7286  +0.93
V        0.9381 0.5838 0.7297  +0.94
V        0.4909 0.8741 0.2356  +1.16
V        0.9893 0.6071 0.2655  +1.16

Collinear spin orders in r²SCAN+U, polymorph S7: the lowest 14 of 32, each against parallel spins in its own supercell (rows of the matrix on the primitive cell)
supercell    spins     above parallel (meV a primitive cell)  gap (eV)
100/011/002  uuuudduu  3.183                                  1.20
100/011/002  uuuuuudd  6.422                                  1.35
100/011/002  uuuudddd  9.614                                  1.42
100/011/002  uuuuuddd  47.393                                 1.42
101/011/002  uuuudduu  48.802                                 1.25
100/010/001  uduu      78.832                                 1.25
100/011/002  uduuduuu  81.977                                 1.25
100/011/002  uduuuddd  85.246                                 1.65
100/011/002  uduududd  88.399                                 1.65
100/011/002  uuuuddud  224.831                                1.41
101/010/002  uuuuuudd  270.535                                1.42
101/011/002  uuuuuudd  272.849                                1.42
100/011/002  uduuduud  303.619                                1.48
101/010/002  uuuuuddd  313.484                                1.45

The order that is called the lowest from here on, polymorph S7
uuuu in 100/010/001

Heisenberg fit, E = −Σ J s·s′ over pairs of unit spins within 13.5 Å, polymorph S7: 32 orders, rms energy 347.791 meV, rms miss of an order that is left out 13.696 meV
pair  distance (Å)  pairs a cell  J (meV)         error (meV)
V–V   3.82–3.86     4             64.261          36.755
V–V   5.65–5.65     2             0.659           51.901
V–V   6.01–6.01     2             0.259           51.820
V–V   6.48–6.48     4             8.003           0.933
V–V   6.72–6.72     4             0.148           0.879
V–V   9.14–9.14     2             not determined
V–V   9.34–9.34     8             0.300           0.444
V–V   9.40–9.40     2             not determined
V–V   9.93–9.94     4             not determined
V–V   10.76–10.76   2             not determined
V–V   10.96–10.96   2             not determined
V–V   11.80–11.80   2             not determined
V–V   12.16–12.16   2             not determined
V–V   12.94–12.96   6             not determined
V–V   13.12–13.13   2             not determined
V–V   13.44–13.44   4             not determined
